# Searches of neighbouring compositions: LiInAgAuI6

DFT here is VASP in r²SCAN+rVV10. “The potential” is a learned interatomic potential.

LiInAg2AuI7, as DFT relaxed it:
P1; a 7.232, b 11.252, c 11.773, α 63.3, β 85.7, γ 84.1
Li 0.662 0.904 0.681
Li 0.148 0.281 0.615
In 0.261 0.647 0.700
In 0.755 0.331 0.353
Ag 0.639 0.760 0.354
Ag 0.212 0.863 0.984
Ag 0.073 0.121 0.058
Ag 0.641 0.085 0.904
Au 0.422 0.942 0.137
Au 0.857 0.896 0.119
I 0.437 0.195 0.071
I 0.924 0.946 0.307
I 0.917 0.262 0.823
I 0.367 0.689 0.230
I 0.384 0.044 0.760
I 0.848 0.802 0.954
I 0.902 0.374 0.121
I 0.413 0.873 0.507
I 0.407 0.447 0.642
I 0.887 0.517 0.417
I 0.921 0.102 0.549
I 0.390 0.614 0.924
I 0.882 0.669 0.691
I 0.383 0.302 0.370
Li has 5 or 6 I at 2.79–3.24 Å; In has 4 I at 2.70–2.80 Å; Ag has 3 or 4 I at 2.76–3.31 Å; Au has 2 I at 2.60–2.61 Å.

The relaxation of LiInAg2AuI7 on the coarser k-mesh, printed by the script:
step   energy/eV  volume/Å³  force/(eV/Å)  pressure/GPa  cycles
   1  -579.68203    828.569        0.2774         0.826      14
   2   -579.7058    845.245        0.2764         0.515      14
   3  -579.75607    849.671         0.036         0.056      16
   4    -579.755    849.875        0.0786         0.058      18
   5  -579.75892    851.571        0.0676        -0.057      20
   6  -579.75837    850.159        0.0618        -0.095      21
   7  -579.75756    845.933        0.0627         0.006      24
   8  -579.75892    851.571         0.038         -0.06      10
   9  -579.74605    834.645        0.0372         0.212      14
  10  -579.76393    850.955        0.0177         -0.02      14

VASP's OSZICAR for LiInAg2AuI7, on the final 3×3×2 k-mesh:
       N       E                     dE             d eps       ncg     rms          rms(c)
DAV:   1    -0.579835989157E+03   -0.57984E+03   -0.69939E+00  5820   0.140E+01    0.657E+00
DAV:   2    -0.579764692375E+03    0.71297E-01   -0.50328E-01  6600   0.711E+00    0.509E+00
DAV:   3    -0.579773978102E+03   -0.92857E-02   -0.26714E-01  6165   0.392E+00    0.165E+00
DAV:   4    -0.579764616043E+03    0.93621E-02   -0.75140E-02  5955   0.334E+00    0.483E-01
DAV:   5    -0.579765531901E+03   -0.91586E-03   -0.13917E-02  6015   0.720E-01    0.256E-01
DAV:   6    -0.579765442488E+03    0.89413E-04   -0.15648E-03  6300   0.371E-01    0.140E-01
DAV:   7    -0.579765404981E+03    0.37507E-04   -0.29028E-04  6375   0.230E-01    0.390E-02
DAV:   8    -0.579765398152E+03    0.68292E-05   -0.75958E-05  5295   0.475E-02    0.184E-02
DAV:   9    -0.579765399886E+03   -0.17339E-05   -0.36491E-06  2505   0.224E-02
   1 F= -.57976540E+03 E0= -.57976540E+03  d E =-.195000E-41

Li2In2Ag2AuI11, as DFT relaxed it:
P1; a 6.454, b 7.421, c 15.843, α 79.8, β 78.3, γ 64.6
Li 0.015 0.068 0.470
Li 0.733 0.694 0.382
In 0.879 0.424 0.717
In 0.962 0.909 0.083
Ag 0.190 0.298 0.185
Ag 0.151 0.795 0.812
Au 0.314 0.350 0.445
I 0.552 0.473 0.863
I 0.613 0.960 0.223
I 0.152 0.721 0.381
I 0.976 0.759 0.669
I 0.055 0.242 0.033
I 0.852 0.326 0.325
I 0.701 0.377 0.584
I 0.786 0.847 0.952
I 0.455 0.979 0.507
I 0.280 0.122 0.764
I 0.363 0.594 0.121
Li has 4 I at 2.77–2.93 Å; In has 4 I at 2.73–2.77 Å; Ag has 4 I at 2.75–2.89 Å; Au has 2 I at 2.58 Å.

The relaxation of Li2In2Ag2AuI11 on the coarser k-mesh, printed by the script:
step   energy/eV  volume/Å³  force/(eV/Å)  pressure/GPa  cycles
   1  -418.36831    649.869        0.1945         0.701      11
   2  -418.38417     662.94        0.1992         0.467      14
   3  -418.40699    667.657        0.0087        -0.022      15

VASP's OSZICAR for Li2In2Ag2AuI11, on the final 4×4×2 k-mesh:
       N       E                     dE             d eps       ncg     rms          rms(c)
DAV:   1    -0.418433835163E+03   -0.41843E+03   -0.48104E+00  7984   0.161E+01    0.495E+00
DAV:   2    -0.418414661228E+03    0.19174E-01   -0.34785E-01  8512   0.805E+00    0.408E+00
DAV:   3    -0.418428126027E+03   -0.13465E-01   -0.27050E-01  8040   0.703E+00    0.116E+00
DAV:   4    -0.418415502496E+03    0.12624E-01   -0.95422E-02  7800   0.535E+00    0.487E-01
DAV:   5    -0.418417959617E+03   -0.24571E-02   -0.26054E-02  7600   0.843E-01    0.393E-01
DAV:   6    -0.418418138334E+03   -0.17872E-03   -0.25688E-03  7216   0.912E-01    0.222E-01
DAV:   7    -0.418417969119E+03    0.16922E-03   -0.12884E-03  7848   0.586E-01    0.643E-02
DAV:   8    -0.418417973082E+03   -0.39636E-05   -0.44548E-04  7992   0.178E-01    0.409E-02
DAV:   9    -0.418417977924E+03   -0.48420E-05   -0.77024E-05  6608   0.510E-02    0.421E-02
DAV:  10    -0.418417978243E+03   -0.31844E-06   -0.22057E-06  3416   0.403E-02
   1 F= -.41841798E+03 E0= -.41841798E+03  d E =-.815148E-76

LiIn2Ag2Au2I11, as DFT relaxed it:
P1; a 6.165, b 7.743, c 15.870, α 78.6, β 90.0, γ 66.7
Li 0.285 0.774 0.084
In 0.830 0.666 0.913
In 0.214 0.905 0.282
Ag 0.076 0.479 0.663
Ag 0.656 0.021 0.473
Au 0.511 0.285 0.596
Au 0.745 0.867 0.667
I 0.814 0.193 0.316
I 0.676 0.479 0.049
I 0.451 0.859 0.784
I 0.919 0.959 0.957
I 0.219 0.407 0.859
I 0.117 0.623 0.229
I 0.779 0.298 0.717
I 0.102 0.824 0.574
I 0.574 0.719 0.412
I 0.201 0.307 0.481
I 0.385 0.058 0.138
Li has 4 I at 2.74–2.78 Å; In has 4 I at 2.72–2.81 Å; Ag has 3 or 4 I at 2.76–3.11 Å; Au has 2 I at 2.58–2.61 Å.

The relaxation of LiIn2Ag2Au2I11 on the coarser k-mesh, printed by the script:
step   energy/eV  volume/Å³  force/(eV/Å)  pressure/GPa  cycles
   1  -461.25055    664.511        0.2648         0.781      24
   2   -461.2653    677.888        0.2706         0.498      14
   3  -461.29866    673.754        0.0659         0.121      28
   4  -461.29317    690.328        0.0868        -0.305      16
   5  -461.30679    684.084         0.031        -0.072      14
   6  -461.30871    681.829        0.0194          0.02      13
   7  -461.31072    682.672        0.0405         0.019      15
   8  -461.31106    684.394        0.0228         -0.02      13
   9  -461.31173    688.928        0.0458        -0.153      21
  10  -461.31782     685.33        1.9393        -0.081      30
  11  -461.31147    684.829        0.0836        -0.008      17
  12  -461.30868    686.508        0.0573         -0.02      14
  13  -461.31149    685.251        0.0346         0.018      29
  14  -461.31024    686.977        0.0344        -0.047      15
  15  -461.31169    685.914        0.3091        -0.322      16
  16  -461.31132    686.078        0.0263         -0.03      19
  17  -461.31301     685.33        0.0253        -0.053      13
  18  -461.30617    671.708         0.013         0.206      13
  19  -461.31551    683.595        0.0246        -0.024      12
  20  -461.31518    681.674        0.0623         0.012      14
  21   -461.3166     679.85        0.0168          0.03      13

VASP's OSZICAR for LiIn2Ag2Au2I11, on the final 4×4×2 k-mesh:
       N       E                     dE             d eps       ncg     rms          rms(c)
DAV:   1    -0.461442177549E+03   -0.46144E+03   -0.60670E+00  8580   0.169E+01    0.525E+00
DAV:   2    -0.461310837560E+03    0.13134E+00   -0.65363E-01  9300   0.105E+01    0.480E+00
DAV:   3    -0.461318197525E+03   -0.73600E-02   -0.26674E-01  9315   0.347E+00    0.317E+00
DAV:   4    -0.461327989049E+03   -0.97915E-02   -0.10019E-01  8340   0.487E+00    0.739E-01
DAV:   5    -0.461318747508E+03    0.92415E-02   -0.27572E-02  7800   0.307E+00    0.240E-01
DAV:   6    -0.461319486100E+03   -0.73859E-03   -0.10363E-02  9270   0.622E-01    0.234E-01
DAV:   7    -0.461319564908E+03   -0.78807E-04   -0.74131E-04  8910   0.150E-01    0.305E-01
DAV:   8    -0.461319509901E+03    0.55007E-04   -0.12995E-04  8400   0.192E-01    0.262E-01
DAV:   9    -0.461319574744E+03   -0.64843E-04   -0.24375E-04  8385   0.117E-01    0.140E-01
DAV:  10    -0.461319580322E+03   -0.55774E-05   -0.25209E-05  6660   0.475E-02    0.930E-02
DAV:  11    -0.461319575348E+03    0.49733E-05   -0.68958E-06  3480   0.429E-02
   1 F= -.46131958E+03 E0= -.46131958E+03  d E =-.156722E-91

Li2InAgAuI7, as DFT relaxed it:
P1; a 7.199, b 11.561, c 11.869, α 62.3, β 87.2, γ 87.3
Li 0.860 0.708 0.421
Li 0.717 0.183 0.081
Li 0.972 0.260 0.816
Li 0.231 0.090 0.528
In 0.248 0.660 0.689
In 0.728 0.335 0.357
Ag 0.948 0.842 0.983
Ag 0.393 0.055 0.890
Au 0.596 0.881 0.108
Au 0.137 0.959 0.118
I 0.119 0.707 0.223
I 0.624 0.946 0.288
I 0.574 0.804 0.937
I 0.109 0.206 0.052
I 0.076 0.062 0.757
I 0.598 0.271 0.838
I 0.594 0.390 0.126
I 0.110 0.487 0.615
I 0.101 0.888 0.491
I 0.612 0.097 0.546
I 0.602 0.529 0.412
I 0.095 0.613 0.919
I 0.623 0.677 0.679
I 0.111 0.327 0.340
Li has 4 or 6 I at 2.69–3.30 Å; In has 4 I at 2.71–2.79 Å; Ag has 3 or 4 I at 2.76–3.20 Å; Au has 2 I at 2.58–2.59 Å.

The relaxation of Li2InAgAuI7 on the coarser k-mesh, printed by the script:
step   energy/eV  volume/Å³  force/(eV/Å)  pressure/GPa  cycles
   1  -554.46734    846.587        0.2575          0.67      12
   2  -554.48705     863.63        0.2596         0.397      14
   3   -554.5283    867.022        0.0913         0.173      16
   4  -554.52297    870.596        0.1303        -0.073      16
   5  -554.52681    870.846        0.0955        -0.141      20
   6  -554.53407    868.962        0.0877         0.001      18
   7  -554.52996    869.342        0.2242         0.126      18
   8  -554.53259    872.955        0.0335        -0.054      15

VASP's OSZICAR for Li2InAgAuI7, on the final 3×3×2 k-mesh:
       N       E                     dE             d eps       ncg     rms          rms(c)
DAV:   1    -0.554548355976E+03   -0.55455E+03   -0.60465E+00  4880   0.160E+01    0.689E+00
DAV:   2    -0.554553355560E+03   -0.49996E-02   -0.65427E-01  5400   0.572E+00    0.491E+00
DAV:   3    -0.554534985711E+03    0.18370E-01   -0.84351E-02  5400   0.289E+00    0.167E+00
DAV:   4    -0.554532594184E+03    0.23915E-02   -0.46874E-02  5152   0.156E+00    0.471E-01
DAV:   5    -0.554532281150E+03    0.31303E-03   -0.13291E-02  5280   0.749E-01    0.352E-01
DAV:   6    -0.554531868215E+03    0.41294E-03   -0.21199E-03  4664   0.538E-01    0.185E-01
DAV:   7    -0.554531714246E+03    0.15397E-03   -0.10086E-03  5336   0.259E-01    0.112E-01
DAV:   8    -0.554531693123E+03    0.21123E-04   -0.42084E-04  5136   0.222E-01    0.415E-02
DAV:   9    -0.554531706991E+03   -0.13868E-04   -0.16987E-04  4392   0.747E-02    0.403E-02
DAV:  10    -0.554531705579E+03    0.14120E-05   -0.92492E-06  2320   0.370E-02
   1 F= -.55453171E+03 E0= -.55453171E+03  d E =-.272609E-19

AgAuI4, as DFT relaxed it:
C2/c; a 17.028, b 4.477, c 13.113, α 90.0, β 124.8, γ 90.0
Ag 4e 0.000 0.212 0.750
Au 4d 0.250 0.750 0.000
I 8f 0.921 0.198 0.038
I 8f 0.176 0.588 0.298
Ag has 4 I at 2.84–2.94 Å; Au has 4 I at 2.66–2.67 Å.

The relaxation of AgAuI4 on the coarser k-mesh, printed by the script:
step   energy/eV  volume/Å³  force/(eV/Å)  pressure/GPa  cycles
   1  -332.64818    432.877        0.1702        -0.686      10
   2  -332.68661    424.267        0.1715        -0.459      12
   3   -332.7474    419.877        0.0876        -0.339      15
   4  -332.78983    409.138        0.0565         0.037      13
   5   -332.7897    409.184        0.0422         0.017      13
   6  -332.79494    410.785        0.0168         0.002      11
   7  -332.79407    410.622        0.0236        -0.029      11
   8  -332.79569     410.38          0.01          0.01      12

VASP's OSZICAR for AgAuI4, on the final 6×3×2 k-mesh:
       N       E                     dE             d eps       ncg     rms          rms(c)
DAV:   1    -0.332850212146E+03   -0.33285E+03   -0.40297E+00  5316   0.146E+01    0.634E+00
DAV:   2    -0.332806542994E+03    0.43669E-01   -0.31621E-01  6240   0.824E+00    0.508E+00
DAV:   3    -0.332815689404E+03   -0.91464E-02   -0.15041E-01  6172   0.361E+00    0.838E-01
DAV:   4    -0.332808944026E+03    0.67454E-02   -0.43250E-02  5464   0.354E+00    0.380E-01
DAV:   5    -0.332809836286E+03   -0.89226E-03   -0.93353E-03  5408   0.568E-01    0.130E-01
DAV:   6    -0.332809844737E+03   -0.84517E-05   -0.10556E-03  5360   0.534E-01    0.751E-02
DAV:   7    -0.332809866955E+03   -0.22217E-04   -0.19183E-04  5464   0.113E-01    0.453E-02
DAV:   8    -0.332809860928E+03    0.60271E-05   -0.33130E-05  4584   0.883E-02    0.113E-02
DAV:   9    -0.332809859844E+03    0.10841E-05   -0.21591E-05  3960   0.396E-02
   1 F= -.33280986E+03 E0= -.33280986E+03  d E =-.798681E-13

The lowest states of the two searches for LiIn2Ag2Au2I11, in the potential:
group  atoms  Å³/atom  meV/atom
P1        18    36.92       0.0
P1        36    36.91       0.1
P1        36    36.89       0.1
P1        18    36.91       0.3
P1        18    36.96       0.3
P1        18    37.01       1.3
P1        18    37.30      11.1
P1        18    37.10      11.8
P1        18    37.30      12.2
P1        36    36.83      16.2
P1        36    37.06      16.8
P1        18    36.67      17.1

The lowest of them:
P1; a 6.065, b 7.623, c 16.038, α 102.1, β 90.4, γ 113.0
Li 0.719 0.786 0.915
In 0.166 0.663 0.081
In 0.783 0.909 0.719
Ag 0.966 0.477 0.373
Ag 0.323 0.014 0.530
Au 0.478 0.277 0.406
Au 0.239 0.850 0.323
I 0.183 0.199 0.685
I 0.330 0.484 0.946
I 0.546 0.855 0.211
I 0.084 0.967 0.043
I 0.788 0.402 0.134
I 0.887 0.629 0.771
I 0.229 0.303 0.283
I 0.895 0.823 0.419
I 0.430 0.717 0.586
I 0.786 0.303 0.524
I 0.612 0.066 0.859
Li has 4 I at 2.72–2.77 Å; In has 4 I at 2.67–2.80 Å; Ag has 3 or 4 I at 2.70–3.01 Å; Au has 2 I at 2.56–2.59 Å.

The lowest states of the two searches for Li2In2AgAu2I11, in the potential:
group  atoms  Å³/atom  meV/atom
P1        18    35.96       0.0
P1        18    35.91       0.4
P1        36    37.51       2.2
P1        36    37.81       2.2
P1        18    37.98       2.3
P1        18    38.36       2.5
P1        36    36.22       3.6
P1        36    38.46       4.2
P1        36    37.80       5.1
P1        36    36.47       8.4
P1        18    35.51       9.4
P1        36    36.55      10.1

The lowest of them:
P1; a 6.392, b 7.302, c 15.681, α 90.4, β 100.0, γ 115.6
Li 0.539 0.254 0.403
Li 0.041 0.172 0.829
In 0.382 0.805 0.916
In 0.420 0.667 0.197
Ag 0.978 0.996 0.545
Au 0.263 0.578 0.461
Au 0.064 0.410 0.627
I 0.946 0.490 0.871
I 0.009 0.349 0.134
I 0.292 0.220 0.703
I 0.063 0.209 0.392
I 0.673 0.740 0.054
I 0.375 0.009 0.228
I 0.786 0.567 0.567
I 0.749 0.616 0.313
I 0.600 0.853 0.779
I 0.328 0.130 0.972
I 0.489 0.954 0.522
Li has 4 or 5 I at 2.69–3.12 Å; In has 4 I at 2.66–2.91 Å; Ag has 4 I at 2.86–2.97 Å; Au has 2 I at 2.56–2.57 Å.

The lowest states of the two searches for Li2In2Ag2AuI11, in the potential:
group  atoms  Å³/atom  meV/atom
P1        18    36.10       0.0
P1        18    36.11       0.0
P1        36    36.25       0.5
P1        18    36.40       0.5
P1        18    36.40       0.5
P1        18    36.77       0.7
P1        36    36.49       0.7
P1        36    36.48       0.9
P1        36    36.27       1.0
P1        36    36.41       1.0
P1        36    36.47       1.0
P1        36    36.69       1.5

The lowest of them:
P1; a 6.397, b 7.350, c 15.694, α 90.1, β 101.6, γ 115.3
Li 0.513 0.067 0.529
Li 0.887 0.697 0.619
In 0.400 0.424 0.281
In 0.957 0.909 0.918
Ag 0.631 0.297 0.817
Ag 0.036 0.796 0.188
Au 0.244 0.350 0.556
I 0.582 0.471 0.136
I 0.163 0.962 0.777
I 0.467 0.722 0.619
I 0.357 0.760 0.332
I 0.914 0.242 0.969
I 0.821 0.326 0.674
I 0.711 0.374 0.414
I 0.265 0.847 0.048
I 0.036 0.978 0.492
I 0.952 0.123 0.236
I 0.518 0.596 0.879
Li has 4 I at 2.74–2.90 Å; In has 4 I at 2.71–2.74 Å; Ag has 4 I at 2.73–2.89 Å; Au has 2 I at 2.56–2.57 Å.

The lowest states of the two searches for Li2InAgAuI7, in the potential:
group  atoms  Å³/atom  meV/atom
P1        24    35.27       0.0
P1        24    35.28       0.0
P1        24    35.25       0.2
P1        24    35.24       0.2
P1        24    35.20       0.3
P1        24    35.58       0.6
P1        24    35.24       1.3
P1        24    35.19       1.4
P1        24    35.19       1.4
P1        24    35.15       1.4
P1        24    35.15       1.4
P1        24    35.16       1.5

The lowest of them:
P1; a 7.120, b 11.491, c 11.751, α 61.8, β 87.6, γ 87.8
Li 0.860 0.709 0.417
Li 0.718 0.184 0.084
Li 0.972 0.263 0.816
Li 0.228 0.094 0.530
In 0.249 0.663 0.689
In 0.727 0.335 0.358
Ag 0.953 0.832 0.976
Ag 0.411 0.054 0.879
Au 0.592 0.874 0.113
Au 0.134 0.962 0.120
I 0.117 0.710 0.220
I 0.623 0.944 0.289
I 0.571 0.798 0.941
I 0.109 0.209 0.052
I 0.076 0.064 0.759
I 0.597 0.273 0.838
I 0.592 0.391 0.125
I 0.109 0.491 0.612
I 0.101 0.891 0.492
I 0.613 0.094 0.546
I 0.599 0.526 0.416
I 0.094 0.606 0.922
I 0.625 0.677 0.680
I 0.110 0.331 0.340
Li has 4 or 6 I at 2.67–3.33 Å; In has 4 I at 2.68–2.76 Å; Ag has 3 or 4 I at 2.72–3.07 Å; Au has 2 I at 2.56–2.57 Å.

The lowest states of the two searches for LiInAgAu2I7, in the potential:
group  atoms  Å³/atom  meV/atom
P21       24    35.55       0.0
P21       24    35.56       0.0
P1        24    35.65       0.7
P1        24    35.70       1.5
P1        24    35.71       1.5
P1        24    35.33       2.2
P1        24    35.44       2.5
P1        24    35.37       2.5
P1        24    35.52       2.6
P1        24    35.89       3.1
P1        24    35.89       4.2
P1        24    35.39       4.3

The lowest of them:
P1; a 7.208, b 11.107, c 11.873, α 63.9, β 90.0, γ 90.0
Li 0.403 0.785 0.939
Li 0.901 0.186 0.088
In 0.382 0.646 0.669
In 0.882 0.324 0.358
Ag 0.886 0.070 0.773
Ag 0.385 0.900 0.254
Au 0.255 0.631 0.287
Au 0.755 0.339 0.740
Au 0.532 0.094 0.908
Au 0.032 0.876 0.119
I 0.015 0.677 0.677
I 0.515 0.294 0.350
I 0.561 0.724 0.168
I 0.021 0.806 0.939
I 0.008 0.955 0.291
I 0.510 0.015 0.735
I 0.520 0.164 0.087
I 0.061 0.247 0.859
I 0.546 0.867 0.488
I 0.966 0.530 0.424
I 0.047 0.103 0.538
I 0.466 0.440 0.603
I 0.541 0.575 0.897
I 0.041 0.395 0.130
Li has 4 I at 2.74–2.78 Å; In has 4 I at 2.67–2.80 Å; Ag has 4 I at 2.86–2.89 Å; Au has 2 I at 2.57–2.58 Å.

The lowest states of the two searches for LiInAg2AuI7, in the potential:
group  atoms  Å³/atom  meV/atom
P1        24    34.52       0.0
P1        24    34.85       1.9
P1        24    34.53       3.0
P1        24    34.78       3.6
P1        24    35.80       4.4
P1        24    35.36       5.0
P1        24    35.01       5.2
P1        24    35.33       6.1
P1        24    34.74       6.2
P1        24    35.40       6.5
P1        24    35.46       6.7
P1        24    35.28       7.0

The lowest of them:
P1; a 7.149, b 11.147, c 11.690, α 63.4, β 86.1, γ 84.4
Li 0.666 0.907 0.680
Li 0.146 0.278 0.620
In 0.262 0.647 0.697
In 0.755 0.332 0.354
Ag 0.638 0.759 0.355
Ag 0.226 0.843 0.977
Ag 0.059 0.140 0.064
Ag 0.639 0.086 0.905
Au 0.410 0.942 0.137
Au 0.867 0.896 0.119
I 0.438 0.193 0.072
I 0.922 0.948 0.307
I 0.917 0.264 0.823
I 0.362 0.688 0.230
I 0.385 0.042 0.760
I 0.846 0.803 0.955
I 0.901 0.383 0.120
I 0.414 0.873 0.507
I 0.406 0.447 0.639
I 0.887 0.515 0.421
I 0.925 0.103 0.547
I 0.395 0.607 0.923
I 0.882 0.671 0.691
I 0.383 0.301 0.369
Li has 5 or 6 I at 2.74–3.21 Å; In has 4 I at 2.69–2.77 Å; Ag has 4 I at 2.75–3.17 Å; Au has 2 I at 2.58 Å.
